# Phonons of AgNO3 in DFT: In3Ag3N4O16

Calculated with VASP (r²SCAN+rVV10) and phonopy.

## The displacements

| Run | Atom | Displacement (Å) | Energy above the undisplaced cell (meV) | Restoring force over displacement (eV/Å²) | Electronic steps |
| --- | --- | --- | --- | --- | --- |
| 1 | N 1 | 0.0000 0.0098 −0.0174 | 7.01 | 35.202 | 10 |
| 2 | O 17 | −0.0100 0.0173 0.0000 | 3.31 | 16.891 | 10 |
| 3 | O 17 | 0.0100 0.0173 0.0000 | 9.57 | 49.526 | 10 |
| 4 | O 17 | 0.0000 0.0098 −0.0174 | 2.26 | 11.663 | 10 |
| 5 | Ag 65 | 0.0000 0.0098 −0.0174 | 0.54 | 2.371 | 10 |
| 6 | N 1 | 0.0000 −0.0098 0.0174 | 6.96 | 34.789 | 10 |
| 7 | O 17 | 0.0100 −0.0173 0.0000 | 3.43 | 16.869 | 10 |
| 8 | O 17 | −0.0100 −0.0173 0.0000 | 8.80 | 42.596 | 10 |
| 9 | O 17 | 0.0000 −0.0098 0.0174 | 2.42 | 11.807 | 10 |
| 10 | Ag 65 | 0.0000 −0.0098 0.0174 | 0.39 | 2.414 | 10 |

## The run that the report quotes

```
DAV:   4    -0.747451699509E+03    0.18696E-02   -0.40038E-02 10000   0.102E+00    0.432E-01
DAV:   5    -0.747449369572E+03    0.23299E-02   -0.71151E-03 10128   0.430E-01    0.542E-02
DAV:   6    -0.747449565320E+03   -0.19575E-03   -0.13112E-03 10040   0.949E-02    0.496E-02
DAV:   7    -0.747449573430E+03   -0.81100E-05   -0.10070E-04  9632   0.408E-02    0.153E-02
DAV:   8    -0.747449587194E+03   -0.13764E-04   -0.16566E-05  6520   0.134E-02    0.539E-03
DAV:   9    -0.747449592473E+03   -0.52792E-05   -0.35922E-06  4344   0.748E-03    0.205E-03
DAV:  10    -0.747449591858E+03    0.61511E-06   -0.20401E-06  4224   0.857E-03
   1 F= -.74744959E+03 E0= -.74744959E+03  d E =-.876375E-24
```

```
  FREE ENERGIE OF THE ION-ELECTRON SYSTEM (eV)
  ---------------------------------------------------
  free  energy   TOTEN  =      -747.44959186 eV

  energy  without entropy=     -747.44959186  energy(sigma->0) =     -747.44959186
 POSITION                                       TOTAL-FORCE (eV/Angst)
 -----------------------------------------------------------------------------------
     -2.56221     13.31361     -3.50643        -0.006479     -0.004978      0.000358
     -0.00000      8.87574     -3.50643        -0.001933     -0.002333      0.000318
     -0.00000     17.75148     -3.50643         0.005437     -0.003453     -0.000632
      2.56220     13.31361     -3.50643        -0.003228      0.008864      0.001933
     -0.00000     11.83432     -8.78491         0.000485     -0.007181     -0.000381
     -2.56221     16.27219     -8.78491         0.005082      0.007123     -0.001311
      2.56220     16.27219     -8.78491        -0.011714      0.003680      0.001279
     -0.00000     20.71006     -8.78491        -0.002034     -0.002497      0.000513
     -0.00000      2.95858     -0.86719         0.440612      0.533118     -0.008513
     -2.56221      7.39645     -0.86719         0.005403     -0.005935      0.001458
      2.56221      7.39645     -0.86719        -0.009852     -0.015622      0.000117
     -0.00000     11.83432     -0.86719        -0.010358      0.000838     -0.000559
     -2.56221     10.35503     -6.14567         0.001012      0.001531      0.000554
     -0.00000      5.91716     -6.14567         0.001543     -0.001119      0.000810
     -0.00000     14.79290     -6.14567        -0.001332     -0.002046      0.000387
      2.56221     10.35503     -6.14567        -0.000959     -0.000041     -0.000064
     -0.87657      2.08550     -0.85448        -0.654222     -0.761782      0.009686
     -3.44877      6.50604     -0.85448        -0.001742      0.004713     -0.002405
      1.67564      6.50604     -0.85448         0.009395      0.015289     -0.001269
     -0.88657     10.94391     -0.85448         0.005850      0.005593     -0.000748
     -3.44877      9.46462     -6.13296        -0.000305      0.002866     -0.001597
     -0.88657      5.02675     -6.13296        -0.000044      0.003839     -0.001825
     -0.88657     13.90249     -6.13296         0.001227      0.004788     -0.001527
      1.67564      9.46462     -6.13296         0.000738      0.003869     -0.001236
     -1.67564     12.42320     -3.49372         0.001007      0.004923     -0.002017
      0.88656      7.98533     -3.49372        -0.000379      0.005011     -0.001519
      0.88656     16.86107     -3.49372        -0.003606      0.006477     -0.003017
      3.44877     12.42320     -3.49372         0.001123     -0.003728      0.001094
      0.88656     10.94391     -8.77220        -0.002828      0.006833      0.001772
     -1.67564     15.38178     -8.77220        -0.001787      0.003269     -0.001800
      3.44877     15.38178     -8.77220         0.007802      0.000227     -0.009258
      0.88656     19.81965     -8.77220        -0.000867      0.004640     -0.001504
     -0.32783      4.17157     -0.85448         0.059661      0.213816      0.001022
     -2.89004      8.60944     -0.85448        -0.002080      0.003403     -0.001073
      2.23437      8.60944     -0.85448         0.006466      0.011048     -0.002555
     -0.32783     13.04731     -0.85448         0.007065     -0.005350     -0.001797
     -2.89004     11.56802     -6.13296         0.003044     -0.003104     -0.001672
     -0.32783      7.13015     -6.13296         0.002611     -0.001474     -0.002037
     -0.32783     16.00589     -6.13296         0.003088     -0.001191     -0.001623
      2.23437     11.56802     -6.13296         0.003251     -0.002303     -0.001372
      1.21440      2.63600     -0.85448         0.152636      0.009165      0.000260
     -1.34781      7.07387     -0.85448        -0.008764      0.001784     -0.001428
      3.77660      7.07387     -0.85448         0.003448      0.005402     -0.000485
      1.21440     11.51173     -0.85448         0.005882     -0.004554     -0.002980
     -1.34781     10.03244     -6.13296        -0.004146     -0.001762     -0.001921
      1.21440      5.59458     -6.13296        -0.004701     -0.001182     -0.001922
      1.21440     14.47031     -6.13296        -0.003085     -0.001180     -0.001734
      3.77660     10.03244     -6.13296        -0.003115     -0.001543     -0.001295
     -2.23437     14.52660     -3.49372        -0.000949      0.000575     -0.001065
      0.32783     10.08873     -3.49372        -0.002975     -0.000853     -0.001517
      0.32783     18.96447     -3.49372        -0.006685     -0.000225      0.001937
      2.89004     14.52660     -3.49372        -0.004412     -0.007904     -0.003933
      0.32783     13.04731     -8.77220        -0.001521      0.000965     -0.002392
     -2.23437     17.48518     -8.77220        -0.004123     -0.007944      0.001044
      2.89004     17.48518     -8.77220        -0.000781     -0.003549     -0.005166
      0.32783     21.92305     -8.77220        -0.002007     -0.001344     -0.001264
     -3.77660     12.99102     -3.49372         0.009079     -0.000445     -0.005428
     -1.21440      8.55315     -3.49372         0.005259     -0.000800     -0.001924
     -1.21440     17.42889     -3.49372        -0.000821     -0.000303      0.001707
      1.34781     12.99102     -3.49372         0.004323     -0.002915     -0.000885
     -1.21440     11.51173     -8.77220         0.004231      0.000176     -0.000005
     -3.77660     15.94960     -8.77220        -0.000970     -0.003328     -0.002211
      1.34781     15.94960     -8.77220         0.009048     -0.001359     -0.000264
     -1.21440     20.38747     -8.77220         0.005238     -0.000653     -0.001524
     -2.56221     13.31361     -0.05611        -0.009263     -0.006141      0.000103
     -0.00000      8.87574     -0.05611        -0.002193     -0.000311      0.004218
     -0.00000     17.75148     -0.05611        -0.000931      0.002599      0.004317
      2.56221     13.31361     -0.05611         0.008455      0.005854      0.001053
     -0.00000     11.83432     -5.33459        -0.000648      0.000758      0.004849
     -2.56221     16.27219     -5.33459        -0.000514     -0.000147      0.004599
      2.56221     16.27219     -5.33459         0.000474      0.000559      0.005002
     -0.00000     20.71006     -5.33459         0.000924      0.001460      0.004482
     -2.56221     10.35503     -2.69535         0.000636      0.001629      0.006844
      0.00000      5.91716     -2.69535         0.000795     -0.005187      0.009724
      0.00000     14.79290     -2.69535        -0.000664     -0.002729      0.004294
      2.56221     10.35503     -2.69535        -0.003945     -0.002920     -0.001538
      0.00000      8.87574     -7.97383         0.002324      0.001761      0.005034
     -2.56221     13.31361     -7.97383         0.000799     -0.001663      0.004189
      2.56221     13.31361     -7.97383        -0.001221     -0.003104      0.004809
      0.00000     17.75148     -7.97383        -0.001270     -0.000261      0.004427
 -----------------------------------------------------------------------------------
    total drift:                                0.000001      0.002060     -0.024967
```

## Frequencies at the wave vectors that the supercell holds, in THz

(0.500, 0.500, 0.500): 0.93 1.36 1.40 1.71 1.89 2.32 2.96 3.84 3.97 4.29 4.48 5.29 5.33 5.99 6.08 6.12 6.74 6.85 21.66 21.74 21.75 21.81 23.45 23.46 31.56 31.61 39.33 40.08 40.83 42.00

(0.000, 0.000, 0.500): 1.10 1.10 1.10 1.10 1.99 1.99 4.06 4.06 4.06 4.06 4.39 4.39 5.72 5.72 5.72 5.72 6.54 6.54 21.75 21.75 21.75 21.75 23.49 23.49 31.68 31.68 39.78 39.78 39.78 39.78

(0.000, 0.500, 0.000): 1.28 1.28 1.43 1.43 1.98 1.98 2.98 2.98 4.22 4.22 5.07 5.07 5.59 5.59 6.24 6.24 6.71 6.71 21.69 21.69 21.79 21.79 23.46 23.46 31.58 31.58 39.98 39.98 41.46 41.46

Further known sources of error: the phonons' missing dipole–dipole term.
